# A search under pressure: TlPd2Cl5

DFT here is VASP in r²SCAN+rVV10.

S13 at 5 GPa, as DFT relaxed it:
P-1; a 6.358, b 6.467, c 8.689, α 92.3, β 101.6, γ 107.1
Tl 2i 0.310 0.091 0.676
Pd 1h 0.500 0.500 0.500
Pd 2i 0.217 0.072 0.172
Pd 1c 0.000 0.500 0.000
Cl 2i 0.274 0.823 0.000
Cl 2i 0.845 0.685 0.658
Cl 2i 0.184 0.830 0.355
Cl 2i 0.313 0.596 0.676
Cl 2i 0.261 0.323 0.992
Tl has 10 Cl at 3.04–3.40 Å; Pd has 4 Cl at 2.27–2.31 Å.

VASP's OSZICAR for S13 at 5 GPa, and the stress from its OUTCAR, to which the script adds a correction for the finite basis (the Pulay stress):
       N       E                     dE             d eps       ncg     rms          rms(c)
DAV:   1    -0.259625492757E+03   -0.25963E+03   -0.33905E+00  7552   0.169E+01    0.329E+00
DAV:   2    -0.259509811601E+03    0.11568E+00   -0.61465E-01  9840   0.113E+01    0.194E+00
DAV:   3    -0.259516704242E+03   -0.68926E-02   -0.89330E-02  8648   0.229E+00    0.147E+00
DAV:   4    -0.259520869379E+03   -0.41651E-02   -0.29293E-02 10376   0.170E+00    0.390E-01
DAV:   5    -0.259518574698E+03    0.22947E-02   -0.65922E-03  8112   0.109E+00    0.235E-01
DAV:   6    -0.259518670820E+03   -0.96123E-04   -0.25803E-03  9856   0.286E-01    0.582E-02
DAV:   7    -0.259518684745E+03   -0.13925E-04   -0.19594E-04  9080   0.932E-02    0.252E-02
DAV:   8    -0.259518686899E+03   -0.21534E-05   -0.10293E-05  4112   0.413E-02
   1 F= -.25951869E+03 E0= -.25951869E+03  d E =-.525220E-35
  in kB      48.13425    48.53148    47.65782    -0.28287     0.14351     0.34042
  external pressure =       48.11 kB  Pullay stress =        0.00 kB

S40 at 5 GPa, as DFT relaxed it:
P-1; a 5.244, b 7.361, c 9.208, α 77.8, β 78.1, γ 74.4
Tl 2i 0.229 0.282 0.013
Pd 2i 0.501 0.662 0.326
Pd 2i 0.505 0.838 0.670
Cl 2i 0.752 0.055 0.120
Cl 2i 0.761 0.398 0.820
Cl 2i 0.774 0.361 0.315
Cl 2i 0.776 0.039 0.662
Cl 2i 0.221 0.284 0.534
Tl has 8 Cl at 2.96–3.40 Å; Pd has 4 Cl at 2.28–2.30 Å.

VASP's OSZICAR for S40 at 5 GPa, and the stress from its OUTCAR, to which the script adds a correction for the finite basis (the Pulay stress):
       N       E                     dE             d eps       ncg     rms          rms(c)
DAV:   1    -0.259556805358E+03   -0.25956E+03   -0.34873E+00  9332   0.180E+01    0.349E+00
DAV:   2    -0.259412477330E+03    0.14433E+00   -0.70919E-01 11604   0.124E+01    0.199E+00
DAV:   3    -0.259419512622E+03   -0.70353E-02   -0.10216E-01 10212   0.245E+00    0.149E+00
DAV:   4    -0.259424165931E+03   -0.46533E-02   -0.34297E-02 12356   0.184E+00    0.440E-01
DAV:   5    -0.259421386633E+03    0.27793E-02   -0.75106E-03  9804   0.117E+00    0.271E-01
DAV:   6    -0.259421459810E+03   -0.73178E-04   -0.29883E-03 12060   0.320E-01    0.622E-02
DAV:   7    -0.259421482669E+03   -0.22859E-04   -0.22242E-04 10388   0.106E-01    0.271E-02
DAV:   8    -0.259421485402E+03   -0.27330E-05   -0.16448E-05  6268   0.434E-02
   1 F= -.25942149E+03 E0= -.25942149E+03  d E =-.157932E-13
  in kB      48.59155    48.37521    47.37486    -0.07980    -0.15393    -0.40583
  external pressure =       48.11 kB  Pullay stress =        0.00 kB

S25 at 5 GPa, as DFT relaxed it:
P21/c; a 9.185, b 9.993, c 7.372, α 90.0, β 102.6, γ 90.0
Tl 4e 0.957 0.383 0.309
Pd 4e 0.630 0.250 0.739
Pd 4e 0.287 0.247 0.916
Cl 4e 0.805 0.117 0.149
Cl 4e 0.107 0.122 0.495
Cl 4e 0.632 0.113 0.491
Cl 4e 0.286 0.387 0.670
Cl 4e 0.459 0.390 0.329
Tl has 8 Cl at 2.95–3.36 Å; Pd has 4 Cl at 2.27–2.30 Å.

VASP's OSZICAR for S25 at 5 GPa, and the stress from its OUTCAR, to which the script adds a correction for the finite basis (the Pulay stress):
       N       E                     dE             d eps       ncg     rms          rms(c)
DAV:   1    -0.518778279274E+03   -0.51878E+03   -0.62368E+00  5575   0.126E+01    0.341E+00
DAV:   2    -0.518805315327E+03   -0.27036E-01   -0.70800E-01  7720   0.628E+00    0.305E+00
DAV:   3    -0.518808260048E+03   -0.29447E-02   -0.42432E-02  7063   0.143E+00    0.220E+00
DAV:   4    -0.518812520632E+03   -0.42606E-02   -0.23765E-02  7472   0.843E-01    0.236E-01
DAV:   5    -0.518812171001E+03    0.34963E-03   -0.31002E-03  7472   0.482E-01    0.162E-01
DAV:   6    -0.518812197748E+03   -0.26747E-04   -0.52955E-04  7304   0.146E-01    0.893E-02
DAV:   7    -0.518812192927E+03    0.48207E-05   -0.94285E-05  5710   0.614E-02
   1 F= -.51881219E+03 E0= -.51881219E+03  d E =-.372058E-23
  in kB      47.83594    48.01772    48.00580     0.00000     0.00000     0.23311
  external pressure =       47.95 kB  Pullay stress =        0.00 kB

TlCl at 5 GPa, as DFT relaxed it:
Pm-3m; a 3.650, b 3.650, c 3.650, α 90.0, β 90.0, γ 90.0
Tl 1a 0.000 0.000 0.000
Cl 1b 0.500 0.500 0.500
Tl has 8 Cl at 3.16 Å.

VASP's OSZICAR for TlCl at 5 GPa, and the stress from its OUTCAR, to which the script adds a correction for the finite basis (the Pulay stress):
       N       E                     dE             d eps       ncg     rms          rms(c)
DAV:   1    -0.606767771661E+02   -0.60677E+02   -0.41850E-01  1584   0.593E+00    0.749E-01
DAV:   2    -0.606747132594E+02    0.20639E-02   -0.14801E-02  2064   0.150E+00    0.467E-01
DAV:   3    -0.606746483208E+02    0.64939E-04   -0.18683E-03  1552   0.620E-01    0.158E-01
DAV:   4    -0.606747113014E+02   -0.62981E-04   -0.10536E-04  1744   0.912E-02    0.342E-02
DAV:   5    -0.606747181706E+02   -0.68692E-05   -0.12060E-05  1568   0.343E-02    0.607E-03
DAV:   6    -0.606747200669E+02   -0.18963E-05   -0.81250E-07  1712   0.604E-03    0.218E-03
DAV:   7    -0.606747205981E+02   -0.53116E-06   -0.19956E-07  1392   0.265E-03
   1 F= -.60674721E+02 E0= -.60674721E+02  d E =-.115081E-14
  in kB      49.97561    49.97561    49.97561     0.00000    -0.00000    -0.00000
  external pressure =       49.98 kB  Pullay stress =        0.00 kB

PdCl2 at 5 GPa, as DFT relaxed it:
P21/c; a 5.276, b 3.523, c 6.435, α 90.0, β 108.1, γ 90.0
Pd 2b 0.500 0.500 0.500
Cl 4e 0.776 0.742 0.318
Pd has 4 Cl at 2.29–2.30 Å.

VASP's OSZICAR for PdCl2 at 5 GPa, and the stress from its OUTCAR, to which the script adds a correction for the finite basis (the Pulay stress):
       N       E                     dE             d eps       ncg     rms          rms(c)
DAV:   1    -0.690853416792E+02   -0.69085E+02   -0.13067E+00  5672   0.110E+01    0.183E+00
DAV:   2    -0.690847432364E+02    0.59844E-03   -0.78173E-02  7048   0.425E+00    0.117E+00
DAV:   3    -0.690860996051E+02   -0.13564E-02   -0.69939E-03  6976   0.108E+00    0.738E-01
DAV:   4    -0.690867321035E+02   -0.63250E-03   -0.22603E-03  6584   0.500E-01    0.106E-01
DAV:   5    -0.690867402296E+02   -0.81262E-05   -0.20371E-04  7008   0.152E-01    0.485E-02
DAV:   6    -0.690867431380E+02   -0.29083E-05   -0.28376E-05  6688   0.675E-02    0.239E-02
DAV:   7    -0.690867444315E+02   -0.12935E-05   -0.49504E-06  4256   0.219E-02
   1 F= -.69086744E+02 E0= -.69086744E+02  d E =-.433923E-61
  in kB      45.47934    46.16636    45.74458     0.00000     0.00000     0.16030
  external pressure =       45.80 kB  Pullay stress =        0.00 kB
